# A search for the whole electrode reaction for F2-1: Mn2Zn3Cu2Ni2Cl18

Its self-consistent runs, the preliminary ones and those for corrections included. Energies and band edges depend on the program, functional, cutoff and k-points
| Program | Functional | Cutoff (eV) | Cell | Å³/atom | k-points | Energy (eV) | Pressure (GPa) | Largest force (eV/Å) |
| --- | --- | --- | --- | --- | --- | --- | --- | --- |
| VASP | r2scan+rvv10 (spin) | 500 | Cu1Cl2 | 23.128 | 25 | −24.36504 |  | 0.0871 |
| VASP | r2scan+rvv10 (spin) | 600 | Cu1Cl2 | 21.178 | 25 | −24.38651 | 0.010 | 0.0034 |
| VASP | r2scan+rvv10 (spin) | 600 | Cu1Cl2 | 21.162 | 25 | −24.38641 | 0.023 | 0.0008 |
| VASP | r2scan+rvv10 (spin) | 600 | Cu1Cl2 | 21.162 | 138 | −24.38654 | 0.097 | 0.0012 |
| VASP | r2scan+rvv10 | 500 | Cu1Cl2 | 21.162 | 41 | −24.13632 |  | 0.0253 |
| VASP | r2scan+rvv10 (spin) | 500 | Cu1Cl2 | 21.162 | 41 | −24.38835 |  | 0.0020 |
| VASP | r2scan+rvv10 (spin) | 500 | Cu2Cl4 | 21.162 | 34 | −48.74661 |  | 0.0020 |
| VASP | r2scan+rvv10 (spin) | 500 | Cu2Cl4 | 21.162 | 25 | −48.77505 |  | 0.0049 |
| VASP | r2scan+rvv10 (spin) | 500 | Cu2Cl4 | 21.162 | 32 | −48.78575 |  | 0.0073 |
| VASP | r2scan+rvv10 (spin) | 500 | Cu1Cl2 | 21.162 | 60 | −24.38833 |  | 0.0021 |
| VASP | r2scan+rvv10 (spin) | 500 | Cu2Cl4 | 21.162 | 37 | −48.75330 |  | 0.0093 |
| VASP | r2scan+rvv10 (spin) | 500 | Cu1Cl2 | 21.162 | 46 | −24.38836 |  | 0.0016 |
| VASP | r2scan+rvv10 (spin) | 600 | Cu2Cl4 | 21.162 | 58 | −48.78255 | 0.056 | 0.0100 |
| VASP | r2scan+rvv10 (spin) | 500 | Mn1Cl2 | 24.195 | 10 | −32.47869 |  | 0.0380 |
| VASP | r2scan+rvv10 (spin) | 600 | Mn1Cl2 | 22.569 | 8 | −32.50898 | 0.082 | 0.0157 |
| VASP | r2scan+rvv10 (spin) | 600 | Mn1Cl2 | 22.554 | 8 | −32.50902 | −0.001 | 0.0007 |
| VASP | r2scan+rvv10 (spin) | 500 | Mn2Cl4 | 22.554 | 13 | −64.99448 |  | 0.0136 |
| VASP | r2scan+rvv10 (spin) | 500 | Mn1Cl2 | 22.554 | 10 | −32.49601 |  | 0.0039 |
| VASP | r2scan+rvv10 (spin) | 500 | Mn2Cl4 | 22.554 | 8 | −64.99305 |  | 0.0037 |
| VASP | r2scan+rvv10 (spin) | 500 | Mn1Cl2 | 22.554 | 16 | −32.49589 |  | 0.0043 |
| VASP | r2scan+rvv10 (spin) | 500 | Mn2Cl4 | 22.554 | 21 | −64.99572 |  | 0.0138 |
| VASP | r2scan+rvv10 (spin) | 500 | Mn1Cl2 | 22.554 | 20 | −32.49610 |  | 0.0046 |
| VASP | r2scan+rvv10 (spin) | 500 | Mn4Cl8 | 22.554 | 13 | −129.99319 |  | 0.0294 |
| VASP | r2scan+rvv10 (spin) | 600 | Mn1Cl2 | 22.554 | 40 | −32.50901 | 0.148 | 0.0009 |
| VASP | r2scan+rvv10 (spin) | 500 | Ni1Cl2 | 21.144 | 12 | −27.15628 |  | 0.0125 |
| VASP | r2scan+rvv10 (spin) | 600 | Ni1Cl2 | 19.672 | 8 | −27.21132 | −0.010 | 0.0004 |
| VASP | r2scan+rvv10 | 500 | Ni1Cl2 | 19.672 | 12 | −25.72773 |  | 0.2777 |
| VASP | r2scan+rvv10 (spin) | 500 | Ni1Cl2 | 19.672 | 12 | −27.17567 |  | 0.0002 |
| VASP | r2scan+rvv10 (spin) | 500 | Ni2Cl4 | 19.672 | 18 | −54.31034 |  | 0.0279 |
| VASP | r2scan+rvv10 (spin) | 500 | Ni1Cl2 | 19.672 | 14 | −27.17697 |  | 0.0002 |
| VASP | r2scan+rvv10 (spin) | 500 | Ni2Cl4 | 19.672 | 8 | −54.35532 |  | 0.0013 |
| VASP | r2scan+rvv10 (spin) | 500 | Ni1Cl2 | 19.672 | 16 | −27.17627 |  | 0.0001 |
| VASP | r2scan+rvv10 (spin) | 500 | Ni2Cl4 | 19.672 | 21 | −54.31431 |  | 0.0327 |
| VASP | r2scan+rvv10 (spin) | 500 | Ni1Cl2 | 19.672 | 20 | −27.17695 |  | 0.0000 |
| VASP | r2scan+rvv10 (spin) | 500 | Ni4Cl8 | 19.672 | 5 | −108.70873 |  | 0.0063 |
| VASP | r2scan+rvv10 (spin) | 500 | Ni1Cl2 | 19.672 | 17 | −27.17619 |  | 0.0001 |
| VASP | r2scan+rvv10 (spin) | 600 | Ni1Cl2 | 19.672 | 49 | −27.21200 | 0.078 | 0.0010 |
| VASP | r2scan+rvv10 (spin) | 500 | Zn2Cl4 | 25.103 | 9 | −48.35465 |  | 0.0383 |
| VASP | r2scan+rvv10 | 600 | Zn2Cl4 | 23.543 | 6 | −48.38713 | 0.011 | 0.0022 |
| VASP | r2scan+rvv10 | 600 | Zn2Cl4 | 23.543 | 24 | −48.38867 | 0.087 | 0.0029 |
| VASP | r2scan+rvv10 (spin) | 500 | Ni2Cl4 | 21.002 | 14 | −53.88133 |  | 0.4537 |
| VASP | r2scan+rvv10 (spin) | 600 | Ni2Cl4 | 19.612 | 13 | −54.42179 | 0.090 | 0.0096 |
| VASP | r2scan+rvv10 (spin) | 600 | Ni2Cl4 | 19.647 | 12 | −54.42086 | 0.012 | 0.0017 |
| VASP | r2scan+rvv10 | 500 | Ni2Cl4 | 19.647 | 15 | −51.39817 |  | 0.2495 |
| VASP | r2scan+rvv10 (spin) | 500 | Ni2Cl4 | 19.647 | 15 | −54.35224 |  | 0.0032 |
| VASP | r2scan+rvv10 (spin) | 500 | Ni2Cl4 | 19.647 | 15 | −54.31040 |  | 0.0292 |
| VASP | r2scan+rvv10 (spin) | 500 | Ni4Cl8 | 19.647 | 11 | −108.63902 |  | 0.0171 |
| VASP | r2scan+rvv10 (spin) | 500 | Ni2Cl4 | 19.647 | 18 | −54.35334 |  | 0.0021 |
| VASP | r2scan+rvv10 (spin) | 500 | Ni4Cl8 | 19.647 | 10 | −108.71392 |  | 0.0002 |
| VASP | r2scan+rvv10 (spin) | 500 | Ni2Cl4 | 19.647 | 18 | −54.35302 |  | 0.0032 |
| VASP | r2scan+rvv10 (spin) | 600 | Ni4Cl8 | 19.535 | 6 | −108.85327 | 0.022 | 0.0025 |
| VASP | r2scan+rvv10 (spin) | 600 | Ni2Cl4 | 19.647 | 52 | −54.42253 | 0.051 | 0.0028 |
| VASP | r2scan+rvv10 (spin) | 500 | Ni2Cl4 | 21.002 | 39 | −53.88188 |  | 0.4531 |
| VASP | r2scan+rvv10 (spin) | 500 | Ni2Cl4 | 21.002 | 39 | −53.84478 |  | 0.4427 |
| VASP | r2scan+rvv10 (spin) | 500 | Ni4Cl8 | 21.002 | 21 | −107.77174 |  | 0.4533 |
| VASP | r2scan+rvv10 (spin) | 500 | Ni2Cl4 | 21.002 | 39 | −53.88163 |  | 0.4532 |
| VASP | r2scan+rvv10 (spin) | 500 | Zn12Cl24 | 26.457 | 4 | −289.82861 |  | 0.0721 |
| VASP | r2scan+rvv10 | 600 | Zn12Cl24 | 23.896 | 3 | −290.23111 | 0.047 | 0.0148 |
| VASP | r2scan+rvv10 | 600 | Zn12Cl24 | 23.896 | 11 | −290.23550 | 0.094 | 0.0148 |
| VASP | r2scan+rvv10 (spin) | 500 | Mn2Ni1Cl6 | 24.417 | 12 | −91.94048 |  | 0.0284 |
| VASP | r2scan+rvv10 (spin) | 600 | Mn2Ni1Cl6 | 21.600 | 9 | −92.13136 | 0.018 | 0.0111 |
| VASP | r2scan+rvv10 (spin) | 600 | Mn2Ni1Cl6 | 21.564 | 9 | −92.13244 | 0.001 | 0.0052 |
| VASP | r2scan+rvv10 (spin) | 500 | Mn2Ni1Cl6 | 21.564 | 9 | −92.07556 |  | 0.0645 |
| VASP | r2scan+rvv10 (spin) | 500 | Mn2Ni1Cl6 | 21.564 | 9 | −92.06991 |  | 0.0104 |
| VASP | r2scan+rvv10 (spin) | 500 | Mn2Ni1Cl6 | 21.564 | 9 | −92.06835 |  | 0.0238 |
| VASP | r2scan+rvv10 (spin) | 500 | Mn4Ni2Cl12 | 21.564 | 10 | −184.13516 |  | 0.0353 |
| VASP | r2scan+rvv10 (spin) | 500 | Mn2Ni1Cl6 | 21.564 | 13 | −92.07008 |  | 0.0103 |
| VASP | r2scan+rvv10 (spin) | 600 | Mn2Ni1Cl6 | 21.564 | 36 | −92.13940 | 0.052 | 0.0523 |
| VASP | r2scan+rvv10 (spin) | 500 | Mn2Ni1Cl6 | 24.417 | 20 | −91.94127 |  | 0.0288 |
| VASP | r2scan+rvv10 (spin) | 500 | Mn2Ni1Cl6 | 24.417 | 20 | −91.94570 |  | 0.0640 |
| VASP | r2scan+rvv10 (spin) | 500 | Mn2Ni1Cl6 | 24.417 | 20 | −91.93952 |  | 0.0366 |
| VASP | r2scan+rvv10 (spin) | 500 | Na1Cl1 | 21.943 | 10 | −13.30872 |  | 0.0000 |
| VASP | r2scan+rvv10 | 600 | Na1Cl1 | 21.407 | 8 | −13.31157 | 0.001 | 0.0000 |
| VASP | r2scan+rvv10 | 600 | Na1Cl1 | 21.407 | 22 | −13.31333 | 0.087 | 0.0000 |
| VASP | r2scan+rvv10 (spin) | 500 | Zn16Cu10 | 12.811 | 4 | −244.82243 |  | 0.0563 |
| VASP | r2scan+rvv10 | 600 | Zn16Cu10 | 12.660 | 4 | −244.75291 | 0.073 | 0.0014 |
| VASP | r2scan+rvv10 (spin) | 500 | Zn16Cu10 | 12.660 | 10 | −244.57436 |  | 0.0302 |
| VASP | r2scan+rvv10 | 500 | Zn16Cu10 | 12.660 | 10 | −244.57435 |  | 0.0290 |
| VASP | r2scan+rvv10 | 600 | Zn16Cu10 | 12.660 | 16 | −244.63630 | −0.517 | 0.0281 |
| VASP | r2scan+rvv10 (spin) | 500 | Zn1Cu3 | 11.938 | 10 | −40.52595 |  | 0.0000 |
| VASP | r2scan+rvv10 | 600 | Zn1Cu3 | 11.752 | 19 | −40.42472 | −0.017 | 0.0000 |
| VASP | r2scan+rvv10 (spin) | 500 | Zn1Cu3 | 11.752 | 28 | −40.46678 |  | 0.0000 |
| VASP | r2scan+rvv10 | 500 | Zn1Cu3 | 11.752 | 28 | −40.46678 |  | 0.0000 |
| VASP | r2scan+rvv10 | 600 | Zn1Cu3 | 11.752 | 110 | −40.44396 | −0.057 | 0.0000 |
| VASP | r2scan+rvv10 (spin) | 500 | Mn1Ni1 | 12.388 | 19 | −29.00332 |  | 0.0000 |
| VASP | r2scan+rvv10 (spin) | 600 | Mn1Ni1 | 12.318 | 40 | −29.01651 | 0.149 | 0.0000 |
| VASP | r2scan+rvv10 (spin) | 500 | Mn1Ni1 | 12.318 | 70 | −28.98461 |  | 0.0000 |
| VASP | r2scan+rvv10 (spin) | 500 | Mn1Ni1 | 12.318 | 70 | −28.98462 |  | 0.0000 |
| VASP | r2scan+rvv10 (spin) | 500 | Mn2Ni2 | 12.318 | 35 | −57.40765 |  | 0.0000 |
| VASP | r2scan+rvv10 (spin) | 500 | Mn2Ni2 | 12.318 | 115 | −57.34602 |  | 0.0000 |
| VASP | r2scan+rvv10 (spin) | 500 | Mn1Ni1 | 12.318 | 85 | −28.98802 |  | 0.0000 |
| VASP | r2scan+rvv10 (spin) | 500 | Mn2Ni2 | 12.318 | 115 | −57.40011 |  | 0.0000 |
| VASP | r2scan+rvv10 (spin) | 500 | Mn4Ni4 | 12.318 | 60 | −114.91513 |  | 0.0617 |
| VASP | r2scan+rvv10 (spin) | 600 | Mn1Ni1 | 12.318 | 168 | −29.02098 | −0.130 | 0.0000 |
